# A search for hops corrected by DFT for F2-1: ZnCr2CuI2Br8

Its self-consistent runs
| Program | Functional | Cutoff (eV) | Cell | Å³/atom | k-points | Energy (eV) | Pressure (GPa) | Largest force (eV/Å) |
| --- | --- | --- | --- | --- | --- | --- | --- | --- |
| VASP | r2scan+rvv10 (spin) | 600 | Cu4Zn4Cr8I8Br31 | 29.037 | 19 | −851.93615 | −0.053 | 0.4593 |
| VASP | r2scan+rvv10 (spin) | 600 | Cu4Zn4Cr8I8Br31 | 29.037 | 19 | −852.07579 | −0.081 | 0.3509 |
| VASP | r2scan+rvv10 (spin) | 600 | Cu4Zn4Cr8I8Br31 | 29.037 | 19 | −851.98425 | −0.120 | 0.0922 |
| VASP | r2scan+rvv10 (spin) | 600 | Cu4Zn4Cr8I8Br31 | 29.037 | 19 | −850.97519 | 0.180 | 0.4211 |
| VASP | r2scan+rvv10 (spin) | 600 | Cu4Zn4Cr8I8Br31 | 29.037 | 19 | −851.04302 | 0.156 | 0.2015 |
| VASP | r2scan+rvv10 (spin) | 600 | Cu4Zn4Cr8I8Br31 | 29.037 | 19 | −851.07822 | 0.139 | 0.0621 |
| VASP | r2scan+rvv10 (spin) | 600 | Cu4Zn4Cr8I8Br31 | 29.037 | 19 | −850.94698 | 0.148 | 0.4405 |
| VASP | r2scan+rvv10 (spin) | 600 | Cu4Zn4Cr8I8Br31 | 29.037 | 19 | −851.03410 | 0.169 | 0.1409 |
| VASP | r2scan+rvv10 (spin) | 600 | Cu4Zn4Cr8I8Br31 | 29.037 | 19 | −851.07766 | −0.009 | 0.2924 |
| VASP | r2scan+rvv10 (spin) | 600 | Cu4Zn4Cr8I8Br31 | 29.037 | 19 | −851.23607 | 0.027 | 0.3730 |
| VASP | r2scan+rvv10 (spin) | 600 | Cu4Zn4Cr8I8Br31 | 29.037 | 19 | −851.15169 | −0.010 | 0.1167 |
| VASP | r2scan+rvv10 (spin) | 600 | Cu4Zn4Cr8I8Br31 | 29.037 | 19 | −850.76424 | 0.473 | 0.3586 |
| VASP | r2scan+rvv10 (spin) | 600 | Cu4Zn4Cr8I8Br31 | 29.037 | 19 | −850.82326 | 0.382 | 0.1620 |
| VASP | r2scan+rvv10 (spin) | 600 | Cu4Zn4Cr8I8Br31 | 29.037 | 19 | −851.15004 | 0.089 | 0.3833 |
| VASP | r2scan+rvv10 (spin) | 600 | Cu4Zn4Cr8I8Br31 | 29.037 | 19 | −851.20775 | 0.049 | 0.1334 |
